# Inelastic neutron scattering: Ca9Ge4Kr5O27, polymorph S3

The nominal charges in Ca9Ge4Kr5O27 are Ca +2, Ge +4, Kr +4 and O -2.

Inelastic neutron scattering of polymorph S3: peaks of a powder's coherent one-phonon spectrum at 20 K, from the learned potential's phonons, averaged over Q from 2 to 10 1/Å
A peak is a bin, 1.30 meV wide, that stands over three combined standard errors above the dip between it and any higher one. The search starts after the first bin that lies wholly above 0.1 THz, and at most the ten highest are listed. The spectrum is highest at 1.9 meV, with S = 0.4608 ±0.0068, but that bin doesn't pass this test, so the table omits it.
| Energy (meV) | THz | S (fm² per meV and atom) | Standard error of S over ten batches of directions |
| --- | --- | --- | --- |
| 9.7 | 2.35 | 0.1655 | ±0.0013 |
| 17.5 | 4.23 | 0.0722 | ±0.0005 |
| 21.4 | 5.17 | 0.0861 | ±0.0011 |
| 33.0 | 7.99 | 0.0374 | ±0.0002 |
| 36.9 | 8.93 | 0.0292 | ±0.0004 |
| 48.6 | 11.75 | 0.0236 | ±0.0005 |
| 55.1 | 13.32 | 0.0193 | ±0.0002 |
| 59.0 | 14.26 | 0.0148 | ±0.0002 |
| 93.9 | 22.72 | 0.0134 | ±0.0003 |
| 97.8 | 23.66 | 0.0120 | ±0.0003 |

Limits and warnings
The bars cover the sampling alone. Incoherent scattering, absorption, scattering by several phonons and the modes' widths are left out, as is which Q and E an instrument can reach.
For these phonons DFT's structure of S3 was relaxed afresh in the learned potential, which changed it by 4.8% in volume and up to 0.69 Å in an atom's place. The phonons are those of the result, which can differ from the search's structure too.
With the force constants interpolated between the supercell's own wave vectors, S3 has imaginary modes down to 0.25i THz, which are left out of any sum that meets them. At q = (−1/2, 1/2, −1) in the conventional cell's reciprocal axes, interpolation gives 0.25i THz, and a supercell that holds that wave vector gives 0.25i THz. So the potential has a weak instability there, and values that hang on the lowest modes are unsure.
In S3 75% of the rms force at 100 K isn't harmonic, so its values at that temperature and above are rough.
No separate long-range electric term is added to the phonons, so the splitting of longitudinal from transverse optical modes is missing at Γ and rough near it.
The potential has no spins, and magnetic scattering is left out.

Wall time and hardware
The phonons, the pair distributions and the neutron spectra together, in the learned potential, for S3 (45 atoms in the cell): 100 s on one H100 and 20 CPU cores, both shared with up to five other calculations.
